# Thermal expansion and heat capacity: CaAlSClO, polymorph S9

The nominal charges in CaAlSClO are Ca +2, Al +3, S -2, Cl -1 and O -2.

Thermal expansion and heat capacity of polymorph S9, from harmonic phonons in the learned potential
| At 300 K | Value | Error bar | The bar covers |
| --- | --- | --- | --- |
| Volume expansion, first order (10⁻⁶/K) | 32.2 | ±0.1 | supercell, mesh and strain |
| Grüneisen parameter, αBV/Cv | 0.86 | ±0.01 | supercell, mesh and strain |
| Cp (J/(K mol of atoms)) | 20.46 | ±0.01 | supercell, mesh and strain; the expansion's bar |
| Vibrational entropy (J/(K mol of atoms)) | 24.28 | ±0.02 | supercell, mesh and strain |
| Static bulk modulus (GPa) | 42.6 | ±0.1 | supercell, mesh and strain |
| Cp (J/(g K)) | 0.679 | ±0.001 | supercell, mesh and strain; the expansion's bar |
| Debye temperature of the hot limit, from the mean square frequency (K) | 687 | not calculated | nothing |

Linear expansion of S9 at 300 K, to first order (10⁻⁶/K)
| Run | Along a | Along b | Along c | Least principal value | Middle | Greatest |
| --- | --- | --- | --- | --- | --- | --- |
| Main | 8.6 | 8.4 | 17.4 | 3.3 | 10.8 | 18.0 |
| Repeated with other settings | 8.8 | 7.7 | 17.8 | 2.6 | 9.6 | 19.9 |

Against temperature
| T (K) | Volume expansion, first order (10⁻⁶/K) | Volume expansion, quasi-harmonic over volume (10⁻⁶/K) | Cp, first order (J/(g K)) | Bulk modulus, quasi-harmonic over volume (GPa) |
| --- | --- | --- | --- | --- |
| 100 | 19.5 | none | 0.348 | none |
| 200 | 28.3 | none | 0.571 | none |
| 300 | 32.2 | none | 0.679 | none |
| 400 | 34.2 | none | 0.738 | none |
| 600 | 36.0 | none | 0.793 | none |
| 900 | 36.9 | none | 0.828 | none |

Sources of the error bar on the first-order volume expansion of S9, added in quadrature
| Source | Arithmetic | Change (10⁻⁶/K) |
| --- | --- | --- |
| supercell, mesh and strain | 32.07 − 32.16 | −0.09 |

Limits and warnings
No bar covers anharmonicity beyond the quasi-harmonic level or the functional's error.
For S9 the route over volume gave too little to compare with, so the expansion's bar lacks the two theories' difference, which may be its largest part.
For Cl in S9 42% of the rms force isn't harmonic at 600 K, so that element's motion is rough from there.
No separate long-range electric term is added to the phonons, so the splitting of longitudinal from transverse optical modes is missing at Γ and rough near it.
Values above room temperature assume that the phase survives.

Wall time and hardware
The relaxation and the phonons at rest, under strain and at each volume, with their tests, in the learned potential, for S9 (60 atoms in the cell): 59 s on one H100 and 20 CPU cores, both shared with up to five other calculations.
